# Adsorption by DFT for S1: LuGa2W3

Its self-consistent runs, the preliminary ones and those for corrections included. Energies and band edges depend on the cutoff and k-points, and different programs and functionals share no zero. A gap that is reported also takes in k-points off these meshes
| Program | Functional | Cutoff (eV) | Cell | Å³/atom | k-points | Energy (eV) | Band edges on its mesh (eV) | Pressure (GPa) | Largest force (eV/Å) |
| --- | --- | --- | --- | --- | --- | --- | --- | --- | --- |
| Our DFT code | r2scan+rvv10 | 500 | Lu4W12Ga8 | 17.092 | 10 | −214016.48479 |  | −0.013 | 0.1071 |
| Our DFT code | r2scan+rvv10 | 500 | Lu4W12Ga8 | 17.083 | 33 | −214016.55146 |  | 0.005 | 0.0023 |
| Our DFT code | r2scan+rvv10 | 500 | Lu4W12Ga8 | 17.083 | 72 | −214016.53933 |  | −0.001 | 0.0530 |
| Our DFT code | r2scan+rvv10 | 500 | Ga8Lu4W12 | 33.556 | 20 | −214010.17719 |  | −0.129 | 0.4499 |
| Our DFT code | r2scan+rvv10 | 500 | Ga16Lu8W24C1 | 32.871 | 5 | −428270.50577 |  | −0.860 | 0.4928 |
| Our DFT code | r2scan+rvv10 | 500 | Ga16Lu8W24 | 33.556 | 4 | −428020.39038 |  | −0.146 | 0.4538 |
| Our DFT code | r2scan+rvv10 | 500 | Ga16Lu8W24C1 | 32.871 | 5 | −428269.91280 |  | −0.851 | 0.4511 |
| Our DFT code | r2scan+rvv10 | 500 | Ga16Lu8W24 | 33.556 | 4 | −428020.39042 |  | −0.146 | 0.4538 |
| Our DFT code | r2scan+rvv10 | 500 | Ga16Lu8W24C1 | 32.871 | 5 | −428270.01880 |  | −0.464 | 0.5806 |
| Our DFT code | r2scan+rvv10 | 500 | Ga16Lu8W24C1 | 32.871 | 10 | −428270.70787 |  | −0.683 | 0.3805 |
| Our DFT code | r2scan+rvv10 | 500 | Ga16Lu8W24 | 33.556 | 7 | −428020.37617 |  | −0.127 | 0.4519 |
| Our DFT code | r2scan+rvv10 | 500 | Ga16Lu8W24C1 | 32.871 | 10 | −428270.01192 |  | −0.386 | 0.4186 |
| Our DFT code | r2scan+rvv10 | 500 | Ga16Lu8W24C1 | 32.871 | 20 | −428270.71879 |  | −0.685 | 0.3755 |
| Our DFT code | r2scan+rvv10 | 500 | Ga16Lu8W24 | 33.556 | 13 | −428020.38158 |  | −0.131 | 0.4490 |
| Our DFT code | r2scan+rvv10 | 500 | Ga16Lu8W24 | 33.556 | 10 | −428020.29108 |  | −0.580 | 0.4065 |
| Our DFT code | r2scan+rvv10 | 500 | Ga16Lu8W24N1 | 32.871 | 5 | −428405.51619 |  | −0.316 | 0.5796 |
| Our DFT code | r2scan+rvv10 | 500 | Ga16Lu8W24N1 | 32.871 | 5 | −428405.13122 |  | −0.571 | 0.6180 |
| Our DFT code | r2scan+rvv10 | 500 | Ga16Lu8W24N1 | 32.871 | 4 | −428405.19596 |  | −0.785 | 0.5904 |
| Our DFT code | r2scan+rvv10 | 500 | Ga16Lu8W24N1 | 32.871 | 5 | −428405.11622 |  | −0.179 | 0.4494 |
| Our DFT code | r2scan+rvv10 | 500 | Ga16Lu8W24N1 | 32.871 | 10 | −428405.61644 |  | −0.278 | 0.4543 |
| Our DFT code | r2scan+rvv10 | 500 | Ga16Lu8W24 | 33.556 | 7 | −428020.37622 |  | −0.127 | 0.4519 |
| Our DFT code | r2scan+rvv10 | 500 | Ga16Lu8W24N1 | 32.871 | 7 | −428405.43064 |  | −0.519 | 0.4534 |
| Our DFT code | r2scan+rvv10 | 500 | Ga16Lu8W24N1 | 32.871 | 5 | −428405.70803 |  | −0.679 | 0.7459 |
| Our DFT code | r2scan+rvv10 | 500 | Ga16Lu8W24N1 | 32.871 | 10 | −428405.78910 |  | −0.561 | 0.6541 |
| Our DFT code | r2scan+rvv10 | 500 | Ga16Lu8W24N1 | 32.871 | 20 | −428405.61758 |  | −0.278 | 0.4524 |
| Our DFT code | r2scan+rvv10 | 500 | Ga16Lu8W24 | 33.556 | 13 | −428020.38163 |  | −0.131 | 0.4490 |
| Our DFT code | r2scan+rvv10 | 500 | C1H4 | 390.000 | 1 | −316.26643 | −9.6992 0.0465 | −0.000 | 0.0019 |
| Our DFT code | r2scan+rvv10 | 500 | H2 | 975.000 | 1 | −31.80139 | −10.7587 0.1264 | 0.000 | 0.0089 |
| Our DFT code | r2scan+rvv10 | 500 | N2 | 975.000 | 1 | −769.01656 | −10.5961 −1.4806 | 0.000 | 0.0027 |
